# Thermal expansion and heat capacity: In2Ni3Si3, polymorph S33

The nominal charges in In2Ni3Si3 are In +3, Ni +2 and Si -4.

Thermal expansion and heat capacity of polymorph S33, from harmonic phonons in the learned potential
| T (K) | Heat capacity at a fixed cell (J/(K mol of atoms)) | Vibrational entropy (J/(K mol of atoms)) |
| --- | --- | --- |
| 50 | 6.82 | 4.24 |
| 100 | 13.76 | 11.26 |
| 150 | 18.00 | 17.72 |
| 200 | 20.40 | 23.26 |
| 250 | 21.80 | 27.98 |
| 300 | 22.65 | 32.03 |
| 350 | 23.21 | 35.57 |
| 400 | 23.59 | 38.70 |
| 450 | 23.86 | 41.49 |
| 500 | 24.05 | 44.01 |
| 600 | 24.32 | 48.43 |
| 700 | 24.48 | 52.19 |
| 800 | 24.58 | 55.46 |
| 900 | 24.65 | 58.36 |
| 1000 | 24.71 | 60.96 |

Limits and warnings
Polymorph S33's thermal expansion couldn't be calculated. In the learned potential its stiffness matrix has an eigenvalue of −1.4 GPa, so it doesn't resist every strain and has no expansion to first order.
With the force constants interpolated between the supercell's own wave vectors, S33 has imaginary modes down to 0.22i THz, which are left out of any sum that meets them. At q = (−15/31, −4/31, −14/31) in the conventional cell's reciprocal axes, interpolation gives 0.22i THz, and a supercell that holds that wave vector gives 0.19i THz. So the potential has a weak instability there, and values that hang on the lowest modes are unsure.
In S33 40% of the rms force at 600 K isn't harmonic, so its values at that temperature and above are rough.
No separate long-range electric term is added to the phonons, so the splitting of longitudinal from transverse optical modes is missing at Γ and rough near it.
Values above room temperature assume that the phase survives. The electrons' heat capacity is left out.

Wall time and hardware
The relaxation and the phonons at rest, under strain and at each volume, with their tests, in the learned potential, for S33 (16 atoms in the cell): 153 s on one H100 and 20 CPU cores, both shared with up to five other calculations.
